# More states and competing phases in DFT: K2Na2Ca10Ag3HgCl28

DFT here is VASP in r²SCAN+rVV10.

KNaCa5Ag2Cl14, as DFT relaxed it:
P1; a 6.583, b 10.261, c 10.423, α 118.2, β 90.4, γ 90.7
K 0.809 0.724 0.612
Na 0.831 0.167 0.706
Ca 0.313 0.292 0.431
Ca 0.303 0.576 0.873
Ca 0.809 0.880 0.260
Ca 0.813 0.412 0.134
Ca 0.310 0.020 0.995
Ag 0.329 0.133 0.689
Ag 0.377 0.686 0.353
Cl 0.537 0.343 0.675
Cl 0.002 0.675 0.320
Cl 0.582 0.189 0.936
Cl 0.545 0.069 0.236
Cl 0.535 0.781 0.853
Cl 0.070 0.820 0.039
Cl 0.088 0.985 0.763
Cl 0.080 0.246 0.194
Cl 0.060 0.389 0.918
Cl 0.061 0.094 0.461
Cl 0.101 0.514 0.626
Cl 0.573 0.621 0.100
Cl 0.590 0.923 0.503
Cl 0.563 0.470 0.366
K has 6 Cl at 2.94–3.13 Å; Na has 6 Cl at 2.73–2.85 Å; Ca has 6 Cl at 2.65–2.83 Å; Ag has 4 or 5 Cl at 2.48–2.88 Å.

The relaxation of KNaCa5Ag2Cl14 on the coarser k-mesh, printed by the script:
step   energy/eV  volume/Å³  force/(eV/Å)  pressure/GPa  cycles
   1  -240.51083    623.802        0.0575         -0.02      11
   2  -240.50434    611.408        0.0678         0.563      11
   3  -240.52292      620.6        0.0238         0.029      11

VASP's OSZICAR for KNaCa5Ag2Cl14, on the final 4×3×3 k-mesh:
       N       E                     dE             d eps       ncg     rms          rms(c)
DAV:   1    -0.240556332298E+03   -0.24056E+03   -0.55316E+00  7008   0.132E+01    0.356E+00
DAV:   2    -0.240528547763E+03    0.27785E-01   -0.40682E-01  8560   0.704E+00    0.241E+00
DAV:   3    -0.240525828214E+03    0.27195E-02   -0.11874E-01  8552   0.266E+00    0.150E+00
DAV:   4    -0.240526144079E+03   -0.31586E-03   -0.29328E-02  7904   0.182E+00    0.598E-01
DAV:   5    -0.240525684199E+03    0.45988E-03   -0.77805E-03  8560   0.559E-01    0.270E-01
DAV:   6    -0.240525010901E+03    0.67330E-03   -0.35808E-03  8760   0.594E-01    0.155E-01
DAV:   7    -0.240524984593E+03    0.26308E-04   -0.11094E-03  7080   0.121E-01    0.672E-02
DAV:   8    -0.240524968273E+03    0.16320E-04   -0.24470E-04  7320   0.118E-01    0.302E-02
DAV:   9    -0.240524937392E+03    0.30881E-04   -0.38764E-05  5504   0.780E-02    0.184E-02
DAV:  10    -0.240524931234E+03    0.61578E-05   -0.48829E-05  6104   0.321E-02
   1 F= -.24052493E+03 E0= -.24052493E+03  d E =-.331652E-58

KNaCa5AgHgCl14, as DFT relaxed it:
P1; a 10.523, b 11.908, c 12.080, α 64.0, β 67.3, γ 66.7
K 0.345 0.453 0.052
K 0.932 0.982 0.926
Na 0.932 0.662 0.174
Na 0.366 0.802 0.808
Ca 0.066 0.707 0.719
Ca 0.513 0.576 0.564
Ca 0.655 0.606 0.098
Ca 0.225 0.725 0.278
Ca 0.776 0.392 0.877
Ca 0.058 0.200 0.175
Ca 0.486 0.056 0.060
Ca 0.366 0.050 0.478
Ca 0.233 0.246 0.766
Ca 0.794 0.873 0.394
Ag 0.630 0.313 0.369
Ag 0.607 0.097 0.630
Hg 0.016 0.363 0.454
Hg 0.931 0.156 0.570
Cl 0.702 0.825 0.069
Cl 0.997 0.404 0.670
Cl 0.396 0.707 0.047
Cl 0.994 0.196 0.979
Cl 0.666 0.206 0.909
Cl 0.150 0.522 0.294
Cl 0.885 0.439 0.204
Cl 0.628 0.376 0.127
Cl 0.481 0.593 0.340
Cl 0.836 0.604 0.867
Cl 0.272 0.280 0.973
Cl 0.120 0.699 0.924
Cl 0.545 0.561 0.783
Cl 0.271 0.495 0.678
Cl 0.636 0.322 0.588
Cl 0.995 0.861 0.178
Cl 0.378 0.262 0.503
Cl 0.022 0.745 0.497
Cl 0.763 0.641 0.426
Cl 0.190 0.048 0.718
Cl 0.866 0.950 0.709
Cl 0.581 0.900 0.602
Cl 0.443 0.030 0.861
Cl 0.850 0.097 0.370
Cl 0.304 0.813 0.566
Cl 0.242 0.209 0.283
Cl 0.585 0.016 0.269
Cl 0.259 0.959 0.214
K has 7 Cl at 2.96–3.24 Å; Na has 6 Cl at 2.70–3.17 Å; Ca has 6 or 7 Cl at 2.67–2.90 Å; Ag has 5 or 6 Cl at 2.61–3.14 Å; Hg has 2 Cl at 2.47–2.93 Å.

The relaxation of KNaCa5AgHgCl14 on the coarser k-mesh, printed by the script:
step   energy/eV  volume/Å³  force/(eV/Å)  pressure/GPa  cycles
   1  -540.58381   1213.077        0.2494          0.11      11
   2  -540.55654   1188.976        0.2479         0.694      15
   3  -540.61269   1210.432        0.0995         0.071      13
   4  -540.61588   1207.708        0.0211         0.046      12

VASP's OSZICAR for KNaCa5AgHgCl14, on the final 3×3×2 k-mesh:
       N       E                     dE             d eps       ncg     rms          rms(c)
DAV:   1    -0.540616278406E+03   -0.54062E+03   -0.10347E+01  6872   0.118E+01    0.498E+00
DAV:   2    -0.540632041611E+03   -0.15763E-01   -0.77408E-01  9176   0.427E+00    0.326E+00
DAV:   3    -0.540619668021E+03    0.12374E-01   -0.65316E-02  8872   0.125E+00    0.194E+00
DAV:   4    -0.540616404269E+03    0.32638E-02   -0.22012E-02  8840   0.536E-01    0.617E-01
DAV:   5    -0.540616249884E+03    0.15439E-03   -0.61520E-03  8872   0.268E-01    0.208E-01
DAV:   6    -0.540616110883E+03    0.13900E-03   -0.58079E-04  7944   0.127E-01    0.147E-01
DAV:   7    -0.540616019605E+03    0.91279E-04   -0.36751E-04  7104   0.580E-02    0.408E-02
DAV:   8    -0.540615993639E+03    0.25966E-04   -0.18933E-05  4248   0.332E-02    0.263E-02
DAV:   9    -0.540615974208E+03    0.19430E-04   -0.99630E-05  5944   0.347E-02    0.108E-02
DAV:  10    -0.540615980186E+03   -0.59783E-05   -0.62847E-05  5752   0.233E-02
   1 F= -.54061598E+03 E0= -.54061598E+03  d E =-.721572E-28

KNaCa4Ag2HgCl14, as DFT relaxed it:
P1; a 6.559, b 10.137, c 10.205, α 62.2, β 88.4, γ 89.2
K 0.527 0.810 0.856
Na 0.484 0.392 0.725
Ca 0.007 0.583 0.297
Ca 0.980 0.129 0.570
Ca 0.937 0.029 0.999
Ca 0.538 0.858 0.366
Ag 0.038 0.265 0.162
Ag 0.423 0.328 0.258
Hg 0.979 0.609 0.749
Cl 0.219 0.549 0.080
Cl 0.235 0.369 0.511
Cl 0.261 0.068 0.401
Cl 0.689 0.147 0.760
Cl 0.689 0.120 0.156
Cl 0.699 0.776 0.144
Cl 0.787 0.343 0.330
Cl 0.164 0.275 0.916
Cl 0.191 0.846 0.227
Cl 0.101 0.914 0.830
Cl 0.308 0.677 0.642
Cl 0.761 0.586 0.518
Cl 0.766 0.903 0.563
Cl 0.702 0.503 0.914
K has 7 Cl at 2.95–3.41 Å; Na has 6 Cl at 2.68–3.05 Å; Ca has 6 or 7 Cl at 2.66–2.93 Å; Ag has 3 or 5 Cl at 2.52–2.86 Å; Hg has 2 Cl at 2.34–2.35 Å.

The relaxation of KNaCa4Ag2HgCl14 on the coarser k-mesh, printed by the script:
step   energy/eV  volume/Å³  force/(eV/Å)  pressure/GPa  cycles
   1  -271.55807    607.491        0.3034         0.139      11
   2  -271.56499    595.418        0.3138         0.614      12
   3  -271.59416     597.54        0.1152         0.212      12
   4  -271.59831    599.619         0.082         0.001      12
   5  -271.59986    599.752        0.0342         0.028      12

VASP's OSZICAR for KNaCa4Ag2HgCl14, on the final 4×3×3 k-mesh:
       N       E                     dE             d eps       ncg     rms          rms(c)
DAV:   1    -0.271606605162E+03   -0.27161E+03   -0.52851E+00  7264   0.133E+01    0.350E+00
DAV:   2    -0.271609087428E+03   -0.24823E-02   -0.36199E-01  8672   0.384E+00    0.220E+00
DAV:   3    -0.271604572153E+03    0.45153E-02   -0.34044E-02  8824   0.129E+00    0.119E+00
DAV:   4    -0.271603497962E+03    0.10742E-02   -0.86726E-03  9088   0.577E-01    0.368E-01
DAV:   5    -0.271603391123E+03    0.10684E-03   -0.24281E-03  8656   0.224E-01    0.126E-01
DAV:   6    -0.271603360288E+03    0.30835E-04   -0.25375E-04  8672   0.128E-01    0.853E-02
DAV:   7    -0.271603296368E+03    0.63919E-04   -0.16500E-04  6840   0.485E-02    0.244E-02
DAV:   8    -0.271603301169E+03   -0.48005E-05   -0.85189E-06  4264   0.284E-02
   1 F= -.27160330E+03 E0= -.27160330E+03  d E =-.186456E-35

Ca2HgCl5, as DFT relaxed it:
P-1; a 6.398, b 7.366, c 18.789, α 98.9, β 99.4, γ 90.1
Ca 2i 0.959 0.810 0.905
Ca 2i 0.549 0.691 0.095
Ca 2i 0.374 0.918 0.718
Ca 2i 0.142 0.578 0.280
Hg 2i 0.219 0.192 0.464
Hg 2i 0.592 0.306 0.527
Cl 2i 0.675 0.349 0.045
Cl 2i 0.502 0.585 0.663
Cl 2i 0.332 0.909 0.340
Cl 2i 0.224 0.530 0.142
Cl 2i 0.591 0.970 0.856
Cl 2i 0.866 0.849 0.044
Cl 2i 0.957 0.234 0.234
Cl 2i 0.229 0.261 0.767
Cl 2i 0.859 0.069 0.419
Cl 2i 0.951 0.427 0.581
Ca has 6 Cl at 2.68–2.77 Å; Hg has 1 Cl at 2.44–2.46 Å.

The relaxation of Ca2HgCl5 on the coarser k-mesh, printed by the script:
step   energy/eV  volume/Å³  force/(eV/Å)  pressure/GPa  cycles
   1  -475.18664     864.64        0.2824         0.311      11
   2  -475.15479    882.046        0.2777        -0.187      13
   3  -475.21483    862.576        0.0217         0.095      13

VASP's OSZICAR for Ca2HgCl5, on the final 4×3×2 k-mesh:
       N       E                     dE             d eps       ncg     rms          rms(c)
DAV:   1    -0.475225274802E+03   -0.47523E+03   -0.72122E+00  7176   0.120E+01    0.413E+00
DAV:   2    -0.475225306247E+03   -0.31445E-04   -0.58417E-01  8776   0.395E+00    0.309E+00
DAV:   3    -0.475218641816E+03    0.66644E-02   -0.55697E-02  9336   0.111E+00    0.200E+00
DAV:   4    -0.475214311885E+03    0.43299E-02   -0.98263E-03  8776   0.476E-01    0.847E-01
DAV:   5    -0.475213671230E+03    0.64066E-03   -0.10999E-02  8736   0.372E-01    0.143E-01
DAV:   6    -0.475213765225E+03   -0.93995E-04   -0.27395E-03  8192   0.175E-01    0.151E-01
DAV:   7    -0.475213742549E+03    0.22676E-04   -0.14115E-04  6944   0.531E-02    0.143E-01
DAV:   8    -0.475213693455E+03    0.49094E-04   -0.69584E-05  6568   0.349E-02    0.759E-02
DAV:   9    -0.475213652070E+03    0.41385E-04   -0.11103E-04  7272   0.510E-02    0.300E-02
DAV:  10    -0.475213644989E+03    0.70820E-05   -0.45749E-05  5992   0.288E-02
   1 F= -.47521364E+03 E0= -.47521364E+03  d E =-.197647E-61

CaHgCl3, as DFT relaxed it:
P-1; a 6.386, b 7.328, c 11.842, α 90.3, β 104.9, γ 90.1
Ca 2i 0.920 0.838 0.354
Ca 2i 0.440 0.336 0.350
Hg 2i 0.205 0.708 0.943
Hg 2i 0.403 0.205 0.955
Cl 2i 0.974 0.894 0.131
Cl 2i 0.284 0.471 0.744
Cl 2i 0.305 0.661 0.427
Cl 2i 0.452 0.979 0.736
Cl 2i 0.117 0.167 0.423
Cl 2i 0.168 0.398 0.130
Ca has 6 Cl at 2.68–2.78 Å; Hg has 1 Cl at 2.44–2.46 Å.

The relaxation of CaHgCl3 on the coarser k-mesh, printed by the script:
step   energy/eV  volume/Å³  force/(eV/Å)  pressure/GPa  cycles
   1  -349.13436    535.653        0.2713         0.477      11
   2   -349.1159    546.435        0.2706         0.036      12
   3  -349.15962    535.031        0.0253         0.105      12
   4  -349.15999    535.525        0.0073         0.073      13

VASP's OSZICAR for CaHgCl3, on the final 4×3×2 k-mesh:
       N       E                     dE             d eps       ncg     rms          rms(c)
DAV:   1    -0.349178970951E+03   -0.34918E+03   -0.45728E+00  5048   0.128E+01    0.334E+00
DAV:   2    -0.349172910507E+03    0.60604E-02   -0.40398E-01  5992   0.405E+00    0.251E+00
DAV:   3    -0.349166200300E+03    0.67102E-02   -0.39850E-02  6256   0.118E+00    0.154E+00
DAV:   4    -0.349162312151E+03    0.38881E-02   -0.73914E-03  6064   0.474E-01    0.738E-01
DAV:   5    -0.349160520645E+03    0.17915E-02   -0.71921E-03  6000   0.393E-01    0.142E-01
DAV:   6    -0.349160534283E+03   -0.13638E-04   -0.24568E-03  5640   0.205E-01    0.152E-01
DAV:   7    -0.349160504887E+03    0.29397E-04   -0.12417E-04  4928   0.575E-02    0.156E-01
DAV:   8    -0.349160471324E+03    0.33562E-04   -0.19842E-05  3696   0.248E-02    0.109E-01
DAV:   9    -0.349160320026E+03    0.15130E-03   -0.28031E-04  4632   0.697E-02    0.949E-02
DAV:  10    -0.349160320152E+03   -0.12519E-06   -0.79183E-05  4160   0.359E-02    0.671E-02
DAV:  11    -0.349160320817E+03   -0.66564E-06   -0.35152E-06  2800   0.152E-02
   1 F= -.34916032E+03 E0= -.34916032E+03  d E =-.525071E-21

AgHgCl2, as DFT relaxed it:
P1; a 3.844, b 5.578, c 35.216, α 92.4, β 91.7, γ 92.8
Ag 0.543 0.075 0.654
Ag 0.560 0.101 0.764
Ag 0.020 0.587 0.721
Ag 0.982 0.546 0.611
Ag 0.523 0.160 0.154
Ag 0.548 0.199 0.264
Ag 0.984 0.673 0.221
Ag 0.957 0.635 0.111
Hg 0.685 0.920 0.526
Hg 0.657 0.862 0.887
Hg 0.861 0.367 0.989
Hg 0.871 0.503 0.848
Hg 0.646 0.012 0.026
Hg 0.845 0.824 0.348
Hg 0.905 0.276 0.489
Hg 0.626 0.468 0.386
Cl 0.508 0.578 0.664
Cl 0.043 0.088 0.711
Cl 0.409 0.210 0.916
Cl 0.086 0.136 0.820
Cl 0.035 0.056 0.600
Cl 0.538 0.614 0.774
Cl 0.096 0.718 0.960
Cl 0.461 0.554 0.554
Cl 0.016 0.144 0.100
Cl 0.021 0.171 0.210
Cl 0.428 0.112 0.416
Cl 0.070 0.190 0.321
Cl 0.483 0.663 0.164
Cl 0.493 0.689 0.274
Cl 0.104 0.633 0.458
Cl 0.438 0.643 0.055
Ag has 6 Cl at 2.66–2.88 Å; Hg has 1 Cl at 2.40–2.43 Å.

The relaxation of AgHgCl2 on the coarser k-mesh, printed by the script:
step   energy/eV  volume/Å³  force/(eV/Å)  pressure/GPa  cycles
   1  -652.70344    753.941        0.3148         0.708       9
   2   -652.6745    769.113        0.3229         0.161      13
   3  -652.76612    753.101        0.0335         0.109      15

VASP's OSZICAR for AgHgCl2, on the final 6×4×1 k-mesh:
       N       E                     dE             d eps       ncg     rms          rms(c)
DAV:   1    -0.652808021694E+03   -0.65281E+03   -0.81306E+00  9296   0.133E+01    0.443E+00
DAV:   2    -0.652791643302E+03    0.16378E-01   -0.49214E-01 11032   0.479E+00    0.255E+00
DAV:   3    -0.652792396463E+03   -0.75316E-03   -0.80121E-02 10960   0.129E+00    0.831E-01
DAV:   4    -0.652792091393E+03    0.30507E-03   -0.10610E-02 10152   0.850E-01    0.285E-01
DAV:   5    -0.652792066159E+03    0.25234E-04   -0.15057E-03 11144   0.172E-01    0.898E-02
DAV:   6    -0.652792006336E+03    0.59823E-04   -0.27202E-04 10248   0.116E-01    0.334E-02
DAV:   7    -0.652792019439E+03   -0.13103E-04   -0.40258E-05  6448   0.331E-02    0.168E-02
DAV:   8    -0.652792030345E+03   -0.10906E-04   -0.90808E-06  4456   0.177E-02    0.706E-03
DAV:   9    -0.652792030766E+03   -0.42118E-06   -0.45447E-06  4296   0.184E-02
   1 F= -.65279203E+03 E0= -.65279203E+03  d E =-.278540-101

CaAgCl3, as DFT relaxed it:
P21/c; a 10.365, b 6.614, c 7.130, α 90.0, β 92.1, γ 90.0
Ca 4e 0.667 0.009 0.851
Ag 4e 0.068 0.063 0.702
Cl 4e 0.765 0.694 0.059
Cl 4e 0.576 0.150 0.182
Cl 4e 0.896 0.198 0.922
Ca has 6 Cl at 2.71–2.74 Å; Ag has 5 Cl at 2.58–3.07 Å.

The relaxation of CaAgCl3 on the coarser k-mesh, printed by the script:
step   energy/eV  volume/Å³  force/(eV/Å)  pressure/GPa  cycles
   1  -228.97944    501.681        0.0364         -0.01      13
   2  -228.98128      491.7        0.0411         0.576      12
   3  -228.99553    495.148         0.021         0.085      12
   4  -229.00069    494.662        0.0244        -0.025      12
   5  -229.00614     492.35        0.0527        -0.138      13
   6  -229.01141     489.81        0.0137         0.013      11
   7  -229.01363    486.152        0.0261         0.166      13
   8  -229.00073    484.692        0.0733          0.32      14
   9  -229.01226     488.21        0.0486         0.128      13
  10  -229.01571    487.624        0.0101         0.143      12
  11  -229.01597    488.397        0.0059         0.078      15

VASP's OSZICAR for CaAgCl3, on the final 4×3×3 k-mesh:
       N       E                     dE             d eps       ncg     rms          rms(c)
DAV:   1    -0.229086980947E+03   -0.22909E+03   -0.59397E+00  5688   0.155E+01    0.370E+00
DAV:   2    -0.229031059039E+03    0.55922E-01   -0.59330E-01  6376   0.862E+00    0.239E+00
DAV:   3    -0.229021571115E+03    0.94879E-02   -0.15120E-01  6288   0.294E+00    0.144E+00
DAV:   4    -0.229019142034E+03    0.24291E-02   -0.44351E-02  5936   0.200E+00    0.598E-01
DAV:   5    -0.229017051565E+03    0.20905E-02   -0.13298E-02  7000   0.894E-01    0.321E-01
DAV:   6    -0.229016283076E+03    0.76849E-03   -0.64231E-03  6664   0.624E-01    0.181E-01
DAV:   7    -0.229016096420E+03    0.18666E-03   -0.10474E-03  6184   0.152E-01    0.734E-02
DAV:   8    -0.229015947385E+03    0.14904E-03   -0.55149E-04  5840   0.213E-01    0.534E-02
DAV:   9    -0.229015908437E+03    0.38948E-04   -0.12624E-04  5240   0.696E-02    0.362E-02
DAV:  10    -0.229015906623E+03    0.18145E-05   -0.15607E-04  5792   0.560E-02    0.276E-02
DAV:  11    -0.229015907911E+03   -0.12881E-05   -0.52856E-05  4528   0.335E-02
   1 F= -.22901591E+03 E0= -.22901591E+03  d E =-.149191E-24

HgCl2, as DFT relaxed it:
Pnma; a 12.611, b 5.851, c 4.314, α 90.0, β 90.0, γ 90.0
Hg 4c 0.375 0.250 0.957
Cl 4c 0.233 0.250 0.623
Cl 4c 0.517 0.250 0.292
Hg has 2 Cl at 2.30 Å.

The relaxation of HgCl2 on the coarser k-mesh, printed by the script:
step   energy/eV  volume/Å³  force/(eV/Å)  pressure/GPa  cycles
   1  -248.61051     523.93        0.1854        -0.602       9
   2  -248.67109    513.508        0.1848        -0.595      14
   3  -248.78042    496.146        0.1823        -0.597      11
   4    -248.891    479.257         0.175        -0.551      11
   5  -249.00294    462.828        0.1713        -0.478      11
   6   -249.1154    446.892        0.1734        -0.365      11
   7  -249.22831    431.402        0.2133        -0.214      11
   8  -249.34207    416.347        0.2612        -0.029      11
   9  -249.46848    400.659        0.3225         0.261      14
  10  -249.67103    381.141         0.439         0.713      15
  11  -249.84442    366.883        0.5234         1.083      15
  12  -250.01306    353.835        0.5776         1.417      15
  13  -250.17577    341.403        0.5862         1.692      14
  14  -250.32076    329.547        0.5367          1.89      15
  15  -250.43229    318.598        0.4506         1.965      15
  16  -250.48612    315.527        0.1875         1.018      15
  17  -250.50537    316.126        0.2913          0.99      12
  18  -250.51887     321.28        0.1681         0.429      11
  19  -250.53194     318.31         0.107         0.458      15
  20  -250.55651    314.436        0.0378         0.235      13
  21  -250.57191    312.772        0.0904         0.165      13
  22  -250.59046    313.039        0.1336        -0.014      13
  23  -250.60934    315.025        0.1523        -0.166      16
  24  -250.62162    319.506        0.1173        -0.322      16
  25  -250.62448    320.072         0.062        -0.127      15
  26  -250.62363    320.717        0.0281        -0.095      12
  27    -250.625    320.123         0.036        -0.097      12
  28  -250.62607     319.76        0.0417        -0.104      12
  29  -250.62753    318.807        0.0529        -0.065      12
  30  -250.63024    315.794        0.0858         0.112      14
  31  -250.63274    316.953        0.0519         0.103      18
  32  -250.63546    318.871        0.0163         0.004      11
  33  -250.63616    318.301        0.0174         0.074      12

VASP's OSZICAR for HgCl2, on the final 6×4×2 k-mesh:
       N       E                     dE             d eps       ncg     rms          rms(c)
DAV:   1    -0.250665849472E+03   -0.25067E+03   -0.28754E+00  5404   0.132E+01    0.311E+00
DAV:   2    -0.250643060175E+03    0.22789E-01   -0.16151E-01  6168   0.405E+00    0.190E+00
DAV:   3    -0.250646733533E+03   -0.36734E-02   -0.38029E-02  5980   0.136E+00    0.745E-01
DAV:   4    -0.250646175026E+03    0.55851E-03   -0.49996E-03  6144   0.763E-01    0.455E-01
DAV:   5    -0.250646363046E+03   -0.18802E-03   -0.11859E-03  4670   0.151E-01    0.166E-01
DAV:   6    -0.250646316916E+03    0.46130E-04   -0.13921E-04  6136   0.140E-01    0.743E-02
DAV:   7    -0.250646316582E+03    0.33337E-06   -0.33644E-05  4946   0.278E-02
   1 F= -.25064632E+03 E0= -.25064632E+03  d E =-.401813E-22

KCa2Cl5, as DFT relaxed it:
P21/c; a 8.476, b 7.584, c 12.051, α 90.0, β 90.3, γ 90.0
K 4e 0.508 0.448 0.833
Ca 4e 0.001 0.476 0.822
Ca 4e 0.249 0.066 0.006
Cl 4e 0.962 0.340 0.599
Cl 4e 0.212 0.455 0.002
Cl 4e 0.535 0.325 0.581
Cl 4e 0.228 0.187 0.785
Cl 4e 0.784 0.165 0.816
K has 9 Cl at 3.07–3.64 Å; Ca has 7 or 8 Cl at 2.71–2.99 Å.

The relaxation of KCa2Cl5 on the coarser k-mesh, printed by the script:
step   energy/eV  volume/Å³  force/(eV/Å)  pressure/GPa  cycles
   1  -326.84747     798.56        0.0332         -0.83       8
   2  -326.91114    782.692         0.037         -0.22      10
   3  -326.92038    774.643         0.019         0.096      10

VASP's OSZICAR for KCa2Cl5, on the final 3×3×2 k-mesh:
       N       E                     dE             d eps       ncg     rms          rms(c)
DAV:   1    -0.326921367668E+03   -0.32692E+03   -0.63860E+00  3232   0.102E+01    0.360E+00
DAV:   2    -0.326943047666E+03   -0.21680E-01   -0.57046E-01  4728   0.386E+00    0.270E+00
DAV:   3    -0.326934133135E+03    0.89145E-02   -0.35206E-02  4792   0.892E-01    0.184E+00
DAV:   4    -0.326932790381E+03    0.13428E-02   -0.12165E-02  4776   0.377E-01    0.523E-01
DAV:   5    -0.326932978381E+03   -0.18800E-03   -0.12857E-03  4568   0.157E-01    0.210E-01
DAV:   6    -0.326933011622E+03   -0.33242E-04   -0.13069E-04  3952   0.454E-02    0.629E-02
DAV:   7    -0.326933010531E+03    0.10909E-05   -0.26824E-05  2576   0.306E-02
   1 F= -.32693301E+03 E0= -.32693301E+03  d E =-.795844E-14
